# The single-layer calculation for S1: Li5H2NO2

Its self-consistent runs, the preliminary ones and those for corrections included. Energies and band edges depend on the cutoff and k-points, and different programs and functionals share no zero
| Program | Functional | Cutoff (eV) | Cell | Å³/atom | k-points | Energy (eV) | Pressure (GPa) | Largest force (eV/Å) |
| --- | --- | --- | --- | --- | --- | --- | --- | --- |
| VASP | r2scan+rvv10 | 600 | Li20O8N4H8 | 7.821 | 26 | −247.26711 | −0.169 | 0.0422 |
| VASP | r2scan+rvv10 | 600 | Li20O8N4H8 | 14.434 | 9 | −246.90154 | −0.111 | 0.0980 |
| VASP | r2scan+rvv10 | 600 | Li20O8N4H8 | 14.434 | 9 | −246.90490 | −0.123 | 0.0199 |
| VASP | r2scan+rvv10 | 600 | Li20O8N4H8 | 14.550 | 9 | −246.89530 | −0.406 | 0.0097 |
| VASP | r2scan+rvv10 | 600 | Li20O8N4H8 | 14.319 | 9 | −246.89951 | 0.149 | 0.0181 |
| VASP | r2scan+rvv10 | 600 | Li20O8N4H8 | 14.424 | 9 | −246.90546 | −0.117 | 0.0141 |
| VASP | r2scan+rvv10 | 600 | Li20O8N4H8 | 7.821 | 26 | −247.26698 | −0.180 | 0.0397 |
| VASP | r2scan+rvv10 | 600 | Li20O8N4H8 | 7.821 | 26 | −247.26275 | −0.160 | 0.0496 |
| VASP | r2scan+rvv10 | 600 | Li20O8N4H8 | 7.832 | 26 | −247.23395 | −0.155 | 0.0911 |
| VASP | r2scan+rvv10 | 600 | Li20O8N4H8 | 7.902 | 26 | −247.26208 | −0.247 | 0.0570 |
| VASP | r2scan+rvv10 | 600 | Li20O8N4H8 | 7.860 | 26 | −247.23788 | −0.198 | 0.0766 |
| VASP | r2scan+rvv10 | 600 | Li20O8N4H8 | 7.886 | 26 | −247.14034 | −0.055 | 0.1132 |
| VASP | r2scan+rvv10 | 600 | Li20O8N4H8 | 8.008 | 26 | −247.18768 | −0.175 | 0.0455 |
| VASP | r2scan+rvv10 | 600 | Li20O8N4H8 | 7.891 | 26 | −247.06808 | −0.026 | 0.1644 |
| VASP | r2scan+rvv10 | 600 | Li20O8N4H8 | 8.053 | 26 | −247.15691 | −0.223 | 0.0555 |
| VASP | r2scan+rvv10 | 600 | Li20O8N4H8 | 7.859 | 26 | −247.15698 | −0.104 | 0.1495 |
| VASP | r2scan+rvv10 | 600 | Li20O8N4H8 | 7.944 | 26 | −247.18990 | −0.196 | 0.0857 |
| VASP | r2scan+rvv10 | 600 | Li20O8N4H8 | 7.859 | 26 | −247.18988 | −0.097 | 0.1669 |
| VASP | r2scan+rvv10 | 600 | Li20O8N4H8 | 7.918 | 26 | −247.20870 | −0.167 | 0.1135 |
| VASP | r2scan+rvv10 | 600 | Li20O8N4H8 | 7.865 | 26 | −247.15042 | −0.109 | 0.1796 |
| VASP | r2scan+rvv10 | 600 | Li20O8N4H8 | 7.962 | 26 | −247.18948 | −0.207 | 0.0966 |
| VASP | r2scan+rvv10 | 600 | Li20O8N4H8 | 7.865 | 26 | −247.18045 | −0.094 | 0.1185 |
| VASP | r2scan+rvv10 | 600 | Li20O8N4H8 | 7.935 | 26 | −247.20287 | −0.162 | 0.0724 |
| VASP | r2scan+rvv10 | 600 | Li20O8N4H8 | 7.848 | 26 | −247.23294 | −0.156 | 0.0877 |
| VASP | r2scan+rvv10 | 600 | Li20O8N4H8 | 7.875 | 26 | −247.13252 | −0.082 | 0.1565 |
| VASP | r2scan+rvv10 | 600 | Li20O8N4H8 | 7.990 | 26 | −247.18225 | −0.196 | 0.0715 |
| VASP | r2scan+rvv10 | 600 | Li20O8N4H8 | 7.821 | 26 | −247.24824 | −0.169 | 0.0771 |
| VASP | r2scan+rvv10 | 600 | Li20O8N4H8 | 7.848 | 26 | −247.18610 | −0.124 | 0.1283 |
| VASP | r2scan+rvv10 | 600 | Li20O8N4H8 | 7.915 | 26 | −247.20499 | −0.193 | 0.0857 |
| VASP | r2scan+rvv10 | 600 | Li20O8N4H8 | 7.870 | 26 | −247.15065 | −0.091 | 0.1423 |
| VASP | r2scan+rvv10 | 600 | Li20O8N4H8 | 7.974 | 26 | −247.19065 | −0.188 | 0.0689 |
| VASP | r2scan+rvv10 | 600 | Li20O8N4H8 | 7.838 | 26 | −247.25381 | −0.165 | 0.0561 |
| VASP | r2scan+rvv10 | 600 | Li20O8N4H8 | 7.935 | 26 | −247.21568 | −0.201 | 0.0641 |
| VASP | r2scan+rvv10 | 600 | Li20O8N4H8 | 8.064 | 26 | −247.14268 | −0.235 | 0.0521 |
| VASP | r2scan+rvv10 | 600 | Li20O8N4H8 | 14.424 | 9 | −246.90791 | −0.121 | 0.0095 |
